# A search under pressure: Ba4Ti3Si3

DFT here is VASP in r²SCAN+rVV10.

P1 at 15 GPa, as DFT relaxed it:
C2/m; a 37.227, b 3.459, c 6.189, α 90.0, β 93.3, γ 90.0
Ba 4i 0.108 0.000 0.874
Ba 4i 0.398 0.000 0.607
Ba 4i 0.034 0.500 0.686
Ba 4i 0.464 0.500 0.834
Ti 4i 0.316 0.500 0.587
Ti 4i 0.235 0.500 0.631
Ti 4i 0.213 0.000 0.940
Si 4i 0.335 0.000 0.899
Si 4i 0.275 0.000 0.773
Si 4i 0.170 0.500 0.717
Ba has 12 or 13 neighbours at 3.04–3.67 Å; Ti has 11 to 13 neighbours at 2.43–3.49 Å; Si has 9 neighbours at 2.30–3.13 Å.

VASP's OSZICAR for P1 at 15 GPa, and the stress from its OUTCAR, to which the script adds a correction for the finite basis (the Pulay stress):
       N       E                     dE             d eps       ncg     rms          rms(c)
DAV:   1    -0.374840256620E+03   -0.37484E+03   -0.40982E+01 22113   0.310E+01    0.182E+01
DAV:   2    -0.612408753309E+03   -0.23757E+03   -0.12839E+03 23049   0.129E+02    0.622E+01
DAV:   3    -0.364356873504E+03    0.24805E+03   -0.47800E+02 23814   0.272E+02    0.264E+01
DAV:   4    -0.362177158719E+03    0.21797E+01   -0.81085E+01 26613   0.504E+01    0.125E+01
DAV:   5    -0.354234377469E+03    0.79428E+01   -0.26848E+01 24966   0.255E+01    0.658E+00
DAV:   6    -0.357183854184E+03   -0.29495E+01   -0.30371E+01 23886   0.219E+01    0.409E+00
DAV:   7    -0.358992812318E+03   -0.18090E+01   -0.17776E+01 25263   0.159E+01    0.279E+00
DAV:   8    -0.359788608917E+03   -0.79580E+00   -0.71345E+00 23949   0.120E+01    0.241E+00
DAV:   9    -0.360291271746E+03   -0.50266E+00   -0.30235E+00 22356   0.816E+00    0.282E+00
DAV:  10    -0.360374845506E+03   -0.83574E-01   -0.11680E+00 24399   0.599E+00    0.250E+00
DAV:  11    -0.360177073678E+03    0.19777E+00   -0.82522E-01 23544   0.353E+00    0.166E+00
DAV:  12    -0.360181810789E+03   -0.47371E-02   -0.39059E-01 24894   0.231E+00    0.142E+00
DAV:  13    -0.360198532806E+03   -0.16722E-01   -0.18625E-01 24642   0.174E+00    0.131E+00
DAV:  14    -0.360215674639E+03   -0.17142E-01   -0.10715E-01 23895   0.149E+00    0.932E-01
DAV:  15    -0.360205946146E+03    0.97285E-02   -0.35745E-02 24723   0.101E+00    0.706E-01
DAV:  16    -0.360205690795E+03    0.25535E-03   -0.10305E-02 25605   0.427E-01    0.615E-01
DAV:  17    -0.360199759922E+03    0.59309E-02   -0.69566E-03 19998   0.305E-01    0.502E-01
DAV:  18    -0.360195546325E+03    0.42136E-02   -0.10764E-02 22194   0.308E-01    0.351E-01
DAV:  19    -0.360196697586E+03   -0.11513E-02   -0.23845E-03 21078   0.238E-01    0.304E-01
DAV:  20    -0.360196241352E+03    0.45623E-03   -0.52863E-04 21645   0.906E-02    0.279E-01
DAV:  21    -0.360196185388E+03    0.55964E-04   -0.22550E-04 22554   0.775E-02    0.218E-01
DAV:  22    -0.360195763237E+03    0.42215E-03   -0.55090E-04 19296   0.753E-02    0.144E-01
DAV:  23    -0.360195694227E+03    0.69011E-04   -0.29559E-04 20952   0.777E-02    0.108E-01
DAV:  24    -0.360195681790E+03    0.12436E-04   -0.91121E-05 19143   0.521E-02    0.811E-02
DAV:  25    -0.360195680036E+03    0.17542E-05   -0.24353E-05 14814   0.339E-02
   1 F= -.36019568E+03 E0= -.36016027E+03  d E =-.708281E-01
  in kB     145.15462   144.88177   144.57078     0.00000    -0.00000     0.04222
  external pressure =      144.87 kB  Pullay stress =        0.00 kB

P2 at 15 GPa, as DFT relaxed it:
Pm; a 6.198, b 3.435, c 18.833, α 90.0, β 91.5, γ 90.0
Ba 1b 0.910 0.500 0.222
Ba 1b 0.597 0.500 0.794
Ba 1b 0.626 0.500 0.056
Ba 1a 0.820 0.000 0.925
Ba 1a 0.445 0.000 0.208
Ba 1a 0.119 0.000 0.782
Ba 1a 0.072 0.000 0.085
Ba 1b 0.276 0.500 0.926
Ti 1a 0.592 0.000 0.632
Ti 1a 0.651 0.000 0.471
Ti 1b 0.963 0.500 0.428
Ti 1a 0.071 0.000 0.575
Ti 1b 0.441 0.500 0.369
Ti 1b 0.384 0.500 0.532
Si 1b 0.901 0.500 0.669
Si 1b 0.785 0.500 0.552
Si 1a 0.750 0.000 0.344
Si 1a 0.249 0.000 0.451
Si 1b 0.285 0.500 0.659
Si 1a 0.136 0.000 0.334
Ba has 12 or 13 neighbours at 3.03–3.89 Å; Ti has 11 or 13 neighbours at 2.43–3.50 Å; Si has 9 neighbours at 2.30–3.16 Å.

VASP's OSZICAR for P2 at 15 GPa, and the stress from its OUTCAR, to which the script adds a correction for the finite basis (the Pulay stress):
       N       E                     dE             d eps       ncg     rms          rms(c)
DAV:   1    -0.395679482114E+03   -0.39568E+03   -0.61861E+01 18072   0.386E+01    0.238E+01
DAV:   2    -0.864029417027E+03   -0.46835E+03   -0.33302E+03 19415   0.172E+02    0.105E+02
DAV:   3    -0.387158329002E+03    0.47687E+03   -0.84710E+02 20584   0.373E+02    0.499E+01
DAV:   4    -0.378669410869E+03    0.84889E+01   -0.12928E+02 20912   0.648E+01    0.177E+01
DAV:   5    -0.352007210158E+03    0.26662E+02   -0.30870E+01 19784   0.377E+01    0.916E+00
DAV:   6    -0.355006223358E+03   -0.29990E+01   -0.34807E+01 19224   0.266E+01    0.638E+00
DAV:   7    -0.357594171223E+03   -0.25879E+01   -0.23059E+01 20232   0.188E+01    0.483E+00
DAV:   8    -0.359170998783E+03   -0.15768E+01   -0.12247E+01 20032   0.148E+01    0.372E+00
DAV:   9    -0.359862930264E+03   -0.69193E+00   -0.60418E+00 18768   0.103E+01    0.326E+00
DAV:  10    -0.360015284607E+03   -0.15235E+00   -0.30919E+00 17832   0.935E+00    0.226E+00
DAV:  11    -0.360121001599E+03   -0.10572E+00   -0.14893E+00 18936   0.697E+00    0.175E+00
DAV:  12    -0.360115296941E+03    0.57047E-02   -0.69139E-01 18440   0.457E+00    0.145E+00
DAV:  13    -0.360113666735E+03    0.16302E-02   -0.38478E-01 19272   0.248E+00    0.124E+00
DAV:  14    -0.360129205191E+03   -0.15538E-01   -0.22534E-01 18664   0.218E+00    0.104E+00
DAV:  15    -0.360139109035E+03   -0.99038E-02   -0.99605E-02 18592   0.168E+00    0.694E-01
DAV:  16    -0.360143041264E+03   -0.39322E-02   -0.43120E-02 19200   0.121E+00    0.514E-01
DAV:  17    -0.360139489757E+03    0.35515E-02   -0.19344E-02 18600   0.786E-01    0.396E-01
DAV:  18    -0.360140248394E+03   -0.75864E-03   -0.83795E-03 19152   0.430E-01    0.336E-01
DAV:  19    -0.360139990950E+03    0.25744E-03   -0.31352E-03 20184   0.291E-01    0.295E-01
DAV:  20    -0.360139899957E+03    0.90992E-04   -0.17818E-03 19072   0.191E-01    0.248E-01
DAV:  21    -0.360139877872E+03    0.22086E-04   -0.58609E-04 16448   0.148E-01    0.199E-01
DAV:  22    -0.360139922422E+03   -0.44550E-04   -0.29507E-04 15744   0.879E-02    0.178E-01
DAV:  23    -0.360139855585E+03    0.66837E-04   -0.19569E-04 13776   0.768E-02    0.154E-01
DAV:  24    -0.360139894049E+03   -0.38464E-04   -0.81534E-05 11576   0.570E-02    0.149E-01
DAV:  25    -0.360139870624E+03    0.23426E-04   -0.45507E-05 10928   0.515E-02    0.136E-01
DAV:  26    -0.360139859923E+03    0.10701E-04   -0.49927E-05 12464   0.434E-02    0.109E-01
DAV:  27    -0.360139848081E+03    0.11841E-04   -0.13421E-05  9720   0.435E-02    0.861E-02
DAV:  28    -0.360139841709E+03    0.63726E-05   -0.11337E-05  9744   0.310E-02    0.688E-02
DAV:  29    -0.360139838113E+03    0.35952E-05   -0.68142E-06  9120   0.351E-02
   1 F= -.36013984E+03 E0= -.36010078E+03  d E =-.781124E-01
  in kB     144.85640   144.87646   145.08747     0.00000     0.00000    -0.14671
  external pressure =      144.94 kB  Pullay stress =        0.00 kB

S1 at 15 GPa, as DFT relaxed it:
P4/nmm (origin choice 1); a 4.047, b 4.047, c 26.582, α 90.0, β 90.0, γ 90.0
Ba 2c 0.000 0.500 0.959
Ba 2c 0.000 0.500 0.392
Ba 2c 0.000 0.500 0.678
Ba 2c 0.000 0.500 0.107
Ti 2b 0.000 0.000 0.500
Ti 4f 0.500 0.500 0.214
Si 2c 0.000 0.500 0.270
Si 2c 0.000 0.500 0.842
Si 2c 0.000 0.500 0.556
Ba has 14 or 17 neighbours at 3.09–4.05 Å; Ti has 12 neighbours at 2.51–3.52 Å; Si has 9 neighbours at 2.51–3.24 Å.

VASP's OSZICAR for S1 at 15 GPa, and the stress from its OUTCAR, to which the script adds a correction for the finite basis (the Pulay stress):
DAV:  15    -0.362687626474E+03   -0.84175E-01   -0.11077E+00 12384   0.517E+00    0.398E+00
DAV:  16    -0.362602209897E+03    0.85417E-01   -0.25400E-01 12368   0.240E+00    0.375E+00
DAV:  17    -0.362539310472E+03    0.62899E-01   -0.79487E-01 10736   0.276E+00    0.273E+00
DAV:  18    -0.362523340350E+03    0.15970E-01   -0.21459E-01 11976   0.216E+00    0.253E+00
DAV:  19    -0.362524520048E+03   -0.11797E-02   -0.26233E-02 13024   0.904E-01    0.251E+00
DAV:  20    -0.362501484352E+03    0.23036E-01   -0.63254E-03 12024   0.470E-01    0.247E+00
DAV:  21    -0.362456397945E+03    0.45086E-01   -0.51756E-02 10488   0.119E+00    0.209E+00
DAV:  22    -0.362388969234E+03    0.67429E-01   -0.59267E-02 11840   0.845E-01    0.176E+00
DAV:  23    -0.362363300532E+03    0.25669E-01   -0.17229E-02 12184   0.645E-01    0.164E+00
DAV:  24    -0.362361777278E+03    0.15233E-02   -0.36552E-03 12488   0.337E-01    0.163E+00
DAV:  25    -0.362360006000E+03    0.17713E-02   -0.71705E-04 12072   0.162E-01    0.161E+00
DAV:  26    -0.362353809602E+03    0.61964E-02   -0.40246E-03 10568   0.285E-01    0.147E+00
DAV:  27    -0.362333784199E+03    0.20025E-01   -0.10010E-02 11400   0.330E-01    0.128E+00
DAV:  28    -0.362334485495E+03   -0.70130E-03   -0.21331E-03 12336   0.262E-01    0.126E+00
DAV:  29    -0.362333472157E+03    0.10133E-02   -0.21643E-04 10720   0.919E-02    0.126E+00
DAV:  30    -0.362331636660E+03    0.18355E-02   -0.16564E-04  9840   0.659E-02    0.124E+00
DAV:  31    -0.362316756417E+03    0.14880E-01   -0.72253E-03 10928   0.323E-01    0.110E+00
DAV:  32    -0.362311687780E+03    0.50686E-02   -0.47178E-03 11968   0.271E-01    0.110E+00
DAV:  33    -0.362310011294E+03    0.16765E-02   -0.11145E-03 12230   0.167E-01    0.108E+00
DAV:  34    -0.362310311468E+03   -0.30017E-03   -0.26278E-04 10488   0.931E-02    0.107E+00
DAV:  35    -0.362308089216E+03    0.22223E-02   -0.14377E-03 11316   0.148E-01    0.103E+00
DAV:  36    -0.362307675896E+03    0.41332E-03   -0.91071E-04 10728   0.126E-01    0.989E-01
DAV:  37    -0.362307274843E+03    0.40105E-03   -0.10799E-04 10478   0.756E-02    0.974E-01
DAV:  38    -0.362307206473E+03    0.68370E-04   -0.80474E-05  9624   0.549E-02    0.967E-01
DAV:  39    -0.362307069104E+03    0.13737E-03   -0.58159E-05  9230   0.497E-02    0.937E-01
DAV:  40    -0.362306915938E+03    0.15317E-03   -0.51392E-05  8784   0.433E-02    0.913E-01
DAV:  41    -0.362307261137E+03   -0.34520E-03   -0.18820E-05  5988   0.442E-02    0.909E-01
DAV:  42    -0.362307443425E+03   -0.18229E-03   -0.38778E-05  7832   0.363E-02    0.903E-01
DAV:  43    -0.362307264725E+03    0.17870E-03   -0.83735E-06  5320   0.349E-02    0.894E-01
DAV:  44    -0.362307214925E+03    0.49800E-04   -0.36984E-05  8088   0.309E-02    0.882E-01
DAV:  45    -0.362307223311E+03   -0.83855E-05   -0.68321E-06  5400   0.354E-02    0.879E-01
DAV:  46    -0.362307375214E+03   -0.15190E-03   -0.16324E-04 11208   0.539E-02    0.870E-01
DAV:  47    -0.362307713094E+03   -0.33788E-03   -0.17127E-02 10544   0.615E-01    0.102E+00
DAV:  48    -0.362307580220E+03    0.13287E-03   -0.52517E-03 11952   0.354E-01    0.116E+00
DAV:  49    -0.362307710185E+03   -0.12996E-03   -0.37038E-04 11920   0.122E-01    0.116E+00
DAV:  50    -0.362308026628E+03   -0.31644E-03   -0.10705E-04  9632   0.640E-02    0.119E+00
DAV:  51    -0.362307603780E+03    0.42285E-03   -0.20432E-04 10992   0.611E-02    0.128E+00
DAV:  52    -0.362306950546E+03    0.65323E-03   -0.27522E-03 10400   0.171E-01    0.102E+00
DAV:  53    -0.362306523006E+03    0.42754E-03   -0.40935E-04 10696   0.110E-01    0.101E+00
DAV:  54    -0.362306691237E+03   -0.16823E-03   -0.71816E-05 10336   0.608E-02    0.986E-01
DAV:  55    -0.362307561805E+03   -0.87057E-03   -0.43885E-04 10928   0.108E-01    0.943E-01
DAV:  56    -0.362307202806E+03    0.35900E-03   -0.16007E-04 11104   0.735E-02    0.921E-01
DAV:  57    -0.362306424329E+03    0.77848E-03   -0.13196E-03 10512   0.146E-01    0.762E-01
DAV:  58    -0.362306203260E+03    0.22107E-03   -0.60043E-04 11608   0.129E-01    0.600E-01
DAV:  59    -0.362305747873E+03    0.45539E-03   -0.16770E-04 10848   0.730E-02    0.525E-01
DAV:  60    -0.362304621575E+03    0.11263E-02   -0.69084E-04 11576   0.144E-01    0.402E-01
DAV:  61    -0.362304038760E+03    0.58281E-03   -0.83904E-04 12552   0.152E-01    0.314E-01
DAV:  62    -0.362303826749E+03    0.21201E-03   -0.64566E-04 11224   0.128E-01    0.330E-01
DAV:  63    -0.362303852277E+03   -0.25528E-04   -0.71504E-04 11448   0.133E-01    0.306E-01
DAV:  64    -0.362303900230E+03   -0.47953E-04   -0.22128E-04 11608   0.921E-02    0.311E-01
DAV:  65    -0.362303880580E+03    0.19650E-04   -0.28006E-05  7288   0.431E-02    0.294E-01
DAV:  66    -0.362303833470E+03    0.47111E-04   -0.26041E-05  7920   0.327E-02    0.257E-01
DAV:  67    -0.362303826664E+03    0.68054E-05   -0.88611E-06  5976   0.288E-02    0.248E-01
DAV:  68    -0.362303815224E+03    0.11440E-04   -0.69562E-06  5520   0.275E-02    0.240E-01
DAV:  69    -0.362303801870E+03    0.13354E-04   -0.73520E-06  5408   0.284E-02    0.229E-01
DAV:  70    -0.362303787329E+03    0.14542E-04   -0.49485E-06  4840   0.241E-02    0.219E-01
DAV:  71    -0.362303748575E+03    0.38753E-04   -0.51243E-05  8904   0.328E-02    0.179E-01
DAV:  72    -0.362303710877E+03    0.37698E-04   -0.27295E-04 10352   0.584E-02    0.646E-02
DAV:  73    -0.362303710648E+03    0.22865E-06   -0.29267E-05  8104   0.423E-02
   1 F= -.36230371E+03 E0= -.36226235E+03  d E =-.827306E-01
  in kB     145.27897   145.27897   144.42770     0.00000     0.00000     0.00000
  external pressure =      145.00 kB  Pullay stress =        0.00 kB

Ti5Si3 at 15 GPa, as DFT relaxed it:
P63/mcm; a 7.249, b 7.249, c 4.926, α 90.0, β 90.0, γ 120.0
Ti 4d 0.333 0.667 0.500
Ti 6g 0.246 0.000 0.750
Si 6g 0.606 0.000 0.750
Ti has 14 or 15 neighbours at 2.46–3.09 Å; Si has 9 neighbours at 2.50–2.69 Å.

VASP's OSZICAR for Ti5Si3 at 15 GPa, and the stress from its OUTCAR, to which the script adds a correction for the finite basis (the Pulay stress):
       N       E                     dE             d eps       ncg     rms          rms(c)
DAV:   1    -0.213630547383E+03   -0.21363E+03   -0.46163E+00  6520   0.190E+01    0.540E+00
DAV:   2    -0.213964492492E+03   -0.33395E+00   -0.29293E+00  7072   0.177E+01    0.548E+00
DAV:   3    -0.213386778517E+03    0.57771E+00   -0.95369E-01  6912   0.135E+01    0.255E+00
DAV:   4    -0.213459985179E+03   -0.73207E-01   -0.50625E-01  6856   0.464E+00    0.121E+00
DAV:   5    -0.213443551179E+03    0.16434E-01   -0.93454E-02  6896   0.345E+00    0.443E-01
DAV:   6    -0.213444800733E+03   -0.12496E-02   -0.14166E-02  6752   0.771E-01    0.855E-02
DAV:   7    -0.213444892268E+03   -0.91534E-04   -0.18150E-03  6888   0.411E-01    0.502E-02
DAV:   8    -0.213444981728E+03   -0.89460E-04   -0.43070E-04  6672   0.120E-01    0.302E-02
DAV:   9    -0.213444981649E+03    0.78795E-07   -0.19703E-04  6336   0.108E-01    0.179E-02
DAV:  10    -0.213444981247E+03    0.40252E-06   -0.41029E-05  3856   0.637E-02
   1 F= -.21344498E+03 E0= -.21342343E+03  d E =-.430926E-01
  in kB     135.12224   135.12224   137.60085     0.00000    -0.00000    -0.00000
  external pressure =      135.95 kB  Pullay stress =        0.00 kB

Ba2Si at 15 GPa, as DFT relaxed it:
C2/m; a 9.558, b 5.413, c 9.219, α 90.0, β 106.1, γ 90.0
Ba 4i 0.659 0.000 0.446
Ba 4i 0.704 0.000 0.800
Ba 4i 0.555 0.500 0.847
Si 4i 0.605 0.000 0.101
Si 2c 0.000 0.000 0.500
Ba has 11 or 13 neighbours at 3.08–3.98 Å; Si has 8 or 11 neighbours at 2.33–3.52 Å.

VASP's OSZICAR for Ba2Si at 15 GPa, and the stress from its OUTCAR, to which the script adds a correction for the finite basis (the Pulay stress):
       N       E                     dE             d eps       ncg     rms          rms(c)
DAV:   1    -0.190518255212E+03   -0.19052E+03   -0.33259E+00  7752   0.914E+00    0.327E+00
DAV:   2    -0.190474177600E+03    0.44078E-01   -0.21617E-01  9768   0.321E+00    0.208E+00
DAV:   3    -0.190470358787E+03    0.38188E-02   -0.17932E-01  8152   0.131E+00    0.677E-01
DAV:   4    -0.190465675632E+03    0.46832E-02   -0.32026E-02  8320   0.670E-01    0.448E-01
DAV:   5    -0.190466094178E+03   -0.41855E-03   -0.23340E-03  8992   0.219E-01    0.148E-01
DAV:   6    -0.190465984072E+03    0.11011E-03   -0.35009E-04  8736   0.714E-02    0.658E-02
DAV:   7    -0.190465990553E+03   -0.64817E-05   -0.17248E-04  9504   0.493E-02    0.297E-02
DAV:   8    -0.190465983855E+03    0.66979E-05   -0.98429E-06  6352   0.182E-02    0.873E-03
DAV:   9    -0.190465980852E+03    0.30036E-05   -0.30709E-06  4824   0.200E-02    0.716E-03
DAV:  10    -0.190465980501E+03    0.35098E-06   -0.21032E-06  4800   0.150E-02
   1 F= -.19046598E+03 E0= -.19045703E+03  d E =-.179005E-01
  in kB     149.62901   148.47114   149.14474     0.00000     0.00000     0.92433
  external pressure =      149.08 kB  Pullay stress =        0.00 kB

Ba at 15 GPa, as DFT relaxed it:
Fm-3m; a 4.837, b 4.837, c 4.837, α 90.0, β 90.0, γ 90.0
Ba 4b 0.500 0.000 0.000
Ba has 12 neighbours at 3.42 Å.

VASP's OSZICAR for Ba at 15 GPa, and the stress from its OUTCAR, to which the script adds a correction for the finite basis (the Pulay stress):
       N       E                     dE             d eps       ncg     rms          rms(c)
DAV:   1    -0.262644686424E+02   -0.26264E+02   -0.25122E-01  5488   0.167E+00    0.446E-01
DAV:   2    -0.262645304087E+02   -0.61766E-04   -0.50868E-03  6576   0.239E-01    0.258E-01
DAV:   3    -0.262647302679E+02   -0.19986E-03   -0.16475E-03  5616   0.136E-01    0.736E-02
DAV:   4    -0.262647666064E+02   -0.36339E-04   -0.71923E-05  7168   0.284E-02    0.726E-02
DAV:   5    -0.262647720453E+02   -0.54389E-05   -0.68812E-05  6000   0.279E-02    0.463E-02
DAV:   6    -0.262647749139E+02   -0.28686E-05   -0.28468E-06  5712   0.568E-03    0.257E-02
DAV:   7    -0.262647772231E+02   -0.23092E-05   -0.81202E-07  5920   0.306E-03    0.718E-03
DAV:   8    -0.262647775036E+02   -0.28046E-06   -0.57247E-08  4224   0.927E-04
   1 F= -.26264778E+02 E0= -.26261664E+02  d E =-.622742E-02
  in kB     148.95560   148.95560   148.95560     0.00000     0.00000    -0.00000
  external pressure =      148.96 kB  Pullay stress =        0.00 kB
